# The insertion of one atom for F1: SrCoCu3O4

Its self-consistent runs, the preliminary ones and those for corrections included. Energies and band edges depend on the cutoff and k-points, and different programs and functionals share no zero
| Program | Functional | Cutoff (eV) | Cell | Å³/atom | k-points | Energy (eV) | Pressure (GPa) | Largest force (eV/Å) |
| --- | --- | --- | --- | --- | --- | --- | --- | --- |
| VASP | r2scan+rvv10 (spin) | 600 | Sr2Cu6Co2O9 | 12.803 | 10 | −205.50632 | 0.109 | 0.8311 |
| VASP | r2scan+rvv10 (spin) | 600 | Sr2Cu6Co2O9 | 12.803 | 10 | −205.44176 | 0.111 | 0.8534 |
| VASP | r2scan+rvv10 (spin) | 600 | Sr2Cu6Co2O9 | 12.761 | 10 | −205.66280 | −0.209 | 0.0115 |
| VASP | r2scan+rvv10 (spin) | 600 | Sr2Cu6Co2O9 | 12.822 | 10 | −205.42423 | 0.728 | 0.6972 |
| VASP | r2scan+rvv10 (spin) | 600 | Sr2Cu6Co2O9 | 12.822 | 10 | −205.41031 | 0.408 | 0.5710 |
| VASP | r2scan+rvv10 (spin) | 600 | Sr2Cu6Co2O9 | 12.716 | 10 | −205.53259 | 0.182 | 0.0285 |
| VASP | r2scan+rvv10 (spin) | 600 | Sr2Cu6Co2O9 | 12.729 | 10 | −205.66300 | 0.016 | 0.0109 |
| VASP | r2scan+rvv10 (spin) | 600 | Sr2Cu6Co2O9 | 12.764 | 10 | −205.66278 | 0.112 | 0.0147 |
| VASP | r2scan+rvv10 (spin) | 600 | Sr2Cu6Co2O9 | 12.748 | 10 | −205.66291 | −0.091 | 0.0272 |
| VASP | r2scan+rvv10 (spin) | 600 | Sr2Cu6Co2O9 | 12.732 | 10 | −205.66309 | −0.006 | 0.0124 |
| VASP | r2scan+rvv10 (spin) | 600 | Sr2Cu6Co2O9 | 12.732 | 31 | −205.66221 | −0.071 | 0.0169 |
| VASP | r2scan+rvv10 (spin) | 600 | Sr2Cu6Co2O8 | 13.497 | 8 | −198.91530 | −0.074 | 0.0081 |
| VASP | r2scan+rvv10 (spin) | 600 | Sr2Cu6Co2O8 | 13.497 | 22 | −198.91588 | 0.004 | 0.0094 |
| VASP | r2scan+rvv10 (spin) | 600 | Sr2Cu6Co2O8 | 13.492 | 10 | −198.91526 | 0.055 | 0.0119 |
| VASP | r2scan+rvv10 (spin) | 600 | Sr2Cu6Co2O8 | 13.492 | 31 | −198.91578 | 0.038 | 0.0124 |
